# Phonons of Pd in DFT: Fe5Pd4O2F14

Calculated with VASP (r²SCAN+rVV10) and phonopy.

## The displacements

| Run | Atom | Displacement (Å) | Energy above the undisplaced cell (meV) | Restoring force over displacement (eV/Å²) | Electronic steps |
| --- | --- | --- | --- | --- | --- |
| 1 | Pd 1 | 0.0000 0.0141 0.0141 | 1.93 | 9.699 | 20 |
| 2 | Pd 1 | 0.0000 −0.0141 −0.0141 | 1.93 | 9.701 | 24 |

## The run that the report quotes

```
DAV:  18    -0.568732395948E+03   -0.93888E-04   -0.43618E-04 17640   0.160E-01    0.755E-02
DAV:  19    -0.568732422341E+03   -0.26393E-04   -0.14092E-04 15945   0.885E-02    0.880E-02
DAV:  20    -0.568732332761E+03    0.89580E-04   -0.18696E-04 14940   0.123E-01    0.234E-02
DAV:  21    -0.568732342750E+03   -0.99898E-05   -0.81826E-05 17115   0.691E-02    0.288E-02
DAV:  22    -0.568732339523E+03    0.32272E-05   -0.11979E-05 14220   0.258E-02    0.226E-02
DAV:  23    -0.568732336272E+03    0.32513E-05   -0.18083E-05 12330   0.371E-02    0.551E-03
DAV:  24    -0.568732336418E+03   -0.14580E-06   -0.33053E-06  8505   0.105E-02
   1 F= -.56873234E+03 E0= -.56856944E+03  d E =-.325799E+00
```

```
  FREE ENERGIE OF THE ION-ELECTRON SYSTEM (eV)
  ---------------------------------------------------
  free  energy   TOTEN  =      -568.73233642 eV

  energy  without entropy=     -568.40653785  energy(sigma->0) =     -568.56943713
 POSITION                                       TOTAL-FORCE (eV/Angst)
 -----------------------------------------------------------------------------------
      0.00000      5.82267      5.82267         0.000000      0.137189      0.137189
      0.00000      1.94561      1.94561         0.000000     -0.034330     -0.034330
      0.00000      3.89121      3.89121         0.000000     -0.038125     -0.038125
      1.94561      0.00000      1.94561        -0.019209      0.002081     -0.016577
      1.94561      1.94561      3.89121        -0.000442     -0.001388     -0.001673
      1.94561      3.89121      5.83681         0.019558     -0.017013      0.001719
      3.89121      0.00000      3.89121        -0.019558      0.001719     -0.017013
      3.89121      1.94561      5.83681         0.019209     -0.016577      0.002081
      3.89121      3.89121      7.78242         0.000442     -0.001673     -0.001388
      1.94561      1.94561      0.00000        -0.019209     -0.016577      0.002081
      1.94561      3.89121      1.94561        -0.000442     -0.001673     -0.001388
      1.94561      5.83681      3.89121         0.019558      0.001719     -0.017013
      3.89121      1.94561      1.94561        -0.001187     -0.000236     -0.000236
      3.89121      3.89121      3.89121         0.001132     -0.000073     -0.000073
      3.89121      5.83681      5.83681        -0.000115     -0.000362     -0.000362
      5.83681      1.94561      3.89121         0.000000      0.002182      0.002592
      5.83681      3.89121      5.83681         0.000000     -0.001331      0.000179
      5.83681      5.83681      7.78242         0.000000     -0.000471     -0.000843
      3.89121      3.89121      0.00000        -0.019558     -0.017013      0.001719
      3.89121      5.83681      1.94561         0.019209      0.002081     -0.016577
      3.89121      7.78242      3.89121         0.000442     -0.001388     -0.001673
      5.83681      3.89121      1.94561         0.000000      0.002592      0.002182
      5.83681      5.83681      3.89121         0.000000      0.000179     -0.001331
      5.83681      7.78242      5.83681         0.000000     -0.000843     -0.000471
      7.78242      3.89121      3.89121        -0.001132     -0.000073     -0.000073
      7.78242      5.83681      5.83681         0.000115     -0.000362     -0.000362
      7.78242      7.78242      7.78242         0.001187     -0.000236     -0.000236
 -----------------------------------------------------------------------------------
    total drift:                               -0.000001      0.000166      0.000166
```

## Frequencies at the wave vectors that the supercell holds, in THz

(0.000, −0.333, 0.000): 2.78 2.78 6.08

(0.333, 0.333, −0.333): 3.93 5.74 5.75

(−0.333, 0.000, −0.333): 4.04 4.04 5.92
